# A swap for S26: BeCr2Pt2F12

Its self-consistent runs, the preliminary ones and those for corrections included. Energies and band edges depend on the cutoff and k-points, and different programs and functionals share no zero. A gap that is reported also takes in k-points off these meshes
| Program | Functional | Cutoff (eV) | Cell | Å³/atom | k-points | Energy (eV) | Band edges on its mesh (eV) | Pressure (GPa) | Largest force (eV/Å) |
| --- | --- | --- | --- | --- | --- | --- | --- | --- | --- |
| Our DFT code | r2scan+rvv10 (spin) | 500 | Be2Pt4Cr4F24 | 13.040 | 13 | −83287.92506 | 5.6135 7.0204 | −0.294 | 0.0629 |
| Our DFT code | r2scan+rvv10 (spin) | 500 | Be2Pt4Cr4F24 | 13.030 | 13 | −83287.92787 | 5.6252 7.0403 | 0.006 | 0.0067 |
| Our DFT code | r2scan+rvv10 (spin) | 500 | Be2Pt4Cr4F24 | 13.030 | 50 | −83287.92771 | 5.6252 7.0403 | 0.006 | 0.0067 |
| Our DFT code | r2scan+rvv10 (spin) | 500 | Pt16Be8Cr16F96 | 13.030 | 4 | −333149.72636 |  | −0.302 | 0.0162 |
| Our DFT code | r2scan+rvv10 (spin) | 500 | Pt16Be8Cr16F96 | 13.030 | 4 | −333149.72690 |  | −0.302 | 0.0198 |
| Our DFT code | r2scan+rvv10 (spin) | 500 | Pt16Be8Cr16F96 | 13.030 | 4 | −333149.71508 |  | −0.292 | 0.4504 |
| Our DFT code | r2scan+rvv10 (spin) | 500 | Be8Pt16Cr16F96 | 13.030 | 4 | −333148.90050 |  | 0.200 | 0.0141 |
| Our DFT code | r2scan+rvv10 (spin) | 500 | Be8Pt16Cr16F96 | 13.030 | 4 | −333148.90050 |  | 0.200 | 0.0143 |
| Our DFT code | r2scan+rvv10 (spin) | 500 | Be8Pt16Cr16F96 | 13.030 | 4 | −333148.89694 |  | 0.206 | 0.0237 |
| Our DFT code | r2scan+rvv10 (spin) | 500 | Be8Pt16Cr16F96 | 13.030 | 4 | −333148.89818 |  | 0.204 | 0.1184 |
| Our DFT code | r2scan+rvv10 (spin) | 500 | Be8Pt16Cr16F96 | 13.030 | 4 | −333148.98468 |  | 0.173 | 0.0180 |
| Our DFT code | r2scan+rvv10 (spin) | 500 | Be8Pt16Cr16F96 | 13.030 | 4 | −333148.88578 |  | 0.206 | 0.3233 |
| Our DFT code | r2scan+rvv10 (spin) | 500 | Be8Pt16Cr16F96 | 13.030 | 4 | −333148.98401 |  | 0.177 | 0.0922 |
| Our DFT code | r2scan+rvv10 (spin) | 500 | Be2Pt4Cr4F24 | 13.030 | 26 | −83287.92776 | 5.6252 7.0403 | 0.006 | 0.0067 |
| Our DFT code | r2scan+rvv10 (spin) | 500 | Be2Pt4Cr4F24 | 13.030 | 50 | −83287.92771 | 5.6252 7.0403 |  |  |
| Our DFT code | r2scan+rvv10 (spin) | 500 | Be2Pt4Cr4F24 | 13.030 | 10 | −83287.92783 | 5.6252 7.0403 | 0.006 | 0.0067 |
| Our DFT code | r2scan+rvv10 (spin) | 500 | Pt16Be8Cr16F96 | 13.030 | 8 | −333149.72496 |  | −0.301 | 0.0156 |
| Our DFT code | r2scan+rvv10 (spin) | 500 | Be8Pt16Cr16F96 | 13.030 | 4 | −333151.58917 | 5.6196 6.9938 | −0.005 | 0.0189 |
| Our DFT code | r2scan+rvv10 (spin) | 500 | Be8Pt16Cr16F96 | 13.030 | 8 | −333151.58882 | 5.6195 6.9938 | −0.005 | 0.0189 |

Further known sources of error: forms, sites, paths or phases that the search missed; a numerical error that none of the above covers.
